# Thermal expansion and heat capacity: Na4MnSiPt2Pb4CSeF36, polymorph S74

The nominal charges in Na4MnSiPt2Pb4CSeF36 are Na +1, Mn +4, Si +4, Pt +4, Pb +2, C +4, Se +4 and F -1.

Thermal expansion and heat capacity of polymorph S74, from harmonic phonons in the learned potential
| At 300 K | Value | Error bar | The bar covers |
| --- | --- | --- | --- |
| Volume expansion, first order (10⁻⁶/K) | 96.7 | ±1.8 | supercell, mesh and strain; the two theories |
| Volume expansion, quasi-harmonic over volume (10⁻⁶/K) | 97.1 | ±1.4 | the two theories; the fit's range |
| Grüneisen parameter, αBV/Cv | 0.94 | ±0.01 | supercell, mesh and strain; the two theories |
| Cp (J/(K mol of atoms)) | 20.79 | ±0.02 | supercell, mesh and strain; the expansion's bar |
| Vibrational entropy (J/(K mol of atoms)) | 27.43 | ±0.03 | supercell, mesh and strain |
| Static bulk modulus (GPa) | 22.4 | ±0.1 | supercell, mesh and strain |
| Bulk modulus, quasi-harmonic over volume (GPa) | 19.9 | ±0.5 | the fit's range |
| Cp (J/(g K)) | 0.479 | ±0.001 | supercell, mesh and strain; the expansion's bar |
| Debye temperature of the hot limit, from the mean square frequency (K) | 734 | not calculated | nothing |

Linear expansion of S74 at 300 K, to first order (10⁻⁶/K)
| Run | Along a | Along b | Along c | Least principal value | Middle | Greatest |
| --- | --- | --- | --- | --- | --- | --- |
| Main | 54.8 | 34.4 | 19.8 | −4.3 | 21.1 | 79.9 |
| Repeated with other settings | 43.3 | 44.1 | 19.3 | 5.9 | 21.5 | 71.1 |

Against temperature
| T (K) | Volume expansion, first order (10⁻⁶/K) | Volume expansion, quasi-harmonic over volume (10⁻⁶/K) | Cp, first order (J/(g K)) | Bulk modulus, quasi-harmonic over volume (GPa) |
| --- | --- | --- | --- | --- |
| 100 | 74.6 | 79.5 | 0.260 | 21.5 |
| 200 | 91.1 | 94.1 | 0.403 | 20.6 |
| 300 | 96.7 | 97.1 | 0.479 | 19.9 |
| 400 | 99.2 | 96.0 | 0.522 | 19.3 |

Sources of the error bar on the first-order volume expansion of S74, added in quadrature
| Source | Arithmetic | Change (10⁻⁶/K) |
| --- | --- | --- |
| supercell, mesh and strain | 98.46 − 96.70 | 1.76 |
| the two theories | 97.13 − 96.70 | 0.43 |

Limits and warnings
No bar covers anharmonicity beyond the quasi-harmonic level or the functional's error.
With the force constants interpolated between the supercell's own wave vectors, S74 has imaginary modes down to 0.19i THz, which are left out of any sum that meets them. At q = (−1/10, −1/10, 1/10) in the conventional cell's reciprocal axes, interpolation gives 0.19i THz, and a supercell that holds that wave vector gives 0.22 THz. So that mode is an artefact of the interpolation.
The potential has no spins, so magnetic order, its heat capacity and its coupling to the lattice are left out.
In S74 63% of the rms force at 600 K isn't harmonic, so its values at that temperature and above are rough.
For Na in S74 64% of the rms force isn't harmonic at 300 K, so that element's motion is rough from there.
No separate long-range electric term is added to the phonons, so the splitting of longitudinal from transverse optical modes is missing at Γ and rough near it.
Values above room temperature assume that the phase survives.

Wall time and hardware
The relaxation and the phonons at rest, under strain and at each volume, with their tests, in the learned potential, for S74 (50 atoms in the cell): 150 s on one H100 and 20 CPU cores, both shared with up to five other calculations.
